# The study of a defect in HSE06 for F1-1: LiInAgAuI6

Its self-consistent runs, the preliminary ones and those for corrections included. Energies and band edges depend on the cutoff and k-points, and different programs and functionals share no zero. A gap that is reported also takes in k-points off these meshes
| Program | Functional | Cutoff (eV) | Cell | Å³/atom | k-points | Energy (eV) | Band edges on its mesh (eV) | Pressure (GPa) | Largest force (eV/Å) |
| --- | --- | --- | --- | --- | --- | --- | --- | --- | --- |
| Our DFT code | r2scan+rvv10 | 500 | Li2Ag2Au2In2I12 | 37.026 | 7 | −143477.96490 | 4.8692 6.9580 | −0.126 | 0.0210 |
| Our DFT code | r2scan+rvv10 | 500 | Li2Ag2Au2In2I12 | 36.749 | 7 | −143477.96746 | 4.9585 7.0542 | −0.001 | 0.0005 |
| Our DFT code | r2scan+rvv10 | 500 | Li2Ag2Au2In2I12 | 36.749 | 31 | −143477.96835 | 4.9584 7.0542 | −0.001 | 0.0011 |
| Our DFT code | r2scan (the frozen core as stored) | 500 | Li2Ag2Au2In2I12 | 36.749 | 10 | −143517.31485 | 4.9744 7.0926 | 0.749 | 0.0310 |
| Our DFT code | r2scan (the frozen core as stored) | 500 | Li2Ag2Au2In2I12 | 36.749 | 31 | −143517.31586 | 4.9743 7.0926 | 0.748 | 0.0309 |
| Our DFT code | r2scan (the frozen core as stored) | 500 | Li2Ag2Au2In2I12 | 36.749 | 31 | −143517.31586 | 4.9743 7.0926 |  |  |
| Our DFT code | hse06 (the frozen core as stored) | 500 | Li2Ag2Au2In2I12 | 36.749 | 5 | −143327.73442 | 4.4665 7.2709 |  |  |
| Our DFT code | r2scan (the frozen core as stored) | 500 | Li2Ag2Au2In2I12 | 36.749 | 16 | −143517.31584 | 4.9415 7.0926 | 0.748 | 0.0309 |
| VASP | r2scan | 330 | Li2Ag2Au2In2I12 | 36.749 | 16 | −500.64777 |  | 0.577 | 0.0406 |
| VASP | r2scan+rvv10 | 330 | Li2Ag2Au2In2I12 | 36.749 | 16 | −495.55486 |  | −0.044 | 0.0221 |
| Our DFT code | r2scan | 500 | Li2Ag2Au2In2I12 | 36.749 | 10 | −143517.33190 | 4.9745 7.0946 | 0.750 | 0.0312 |
| Our DFT code | r2scan | 500 | Li2Ag2Au2In2I12 | 36.749 | 31 | −143517.33291 | 4.9744 7.0946 | 0.749 | 0.0311 |
| Our DFT code | r2scan | 500 | Li2Ag2Au2In2I12 | 36.749 | 10 | −143517.33190 | 4.9745 7.0946 |  |  |
| Our DFT code | r2scan | 500 | Li2Ag2Au2In2I12 | 36.749 | 13 | −143517.33276 | 4.9744 7.0946 |  |  |

Its other runs
| Program | Run | Functional | Cutoff or basis | Atoms | k-mesh | Charge | Energy (eV) | Levels round the gap (eV) |
| --- | --- | --- | --- | --- | --- | --- | --- | --- |
| VASP | supercell | pbesol | 300 eV | 60 | one point |  | −164.08210 | 2.017 2.115 4.068 4.094 |
| VASP | supercell | pbesol | 300 eV | 59 | one point | +1 | −163.81870 | 1.915 1.967 3.400 3.690 |
| VASP | supercell | pbesol | 300 eV | 59 | one point | +1 | −163.76636 | 1.944 2.041 3.383 3.680 |
| VASP | supercell | pbesol | 300 eV | 59 | one point | +1 | −163.79760 | 1.873 1.940 3.917 3.941 |
| VASP | supercell | pbesol | 300 eV | 59 | one point | -1 | −158.24694 | 1.960 2.392 3.874 3.899 |
| VASP | supercell | pbesol | 300 eV | 59 | one point | -1 | −158.24486 | 1.974 2.388 3.873 3.894 |
| VASP | supercell | pbesol | 300 eV | 59 | one point | -1 | −158.24545 | 1.968 2.374 3.881 3.908 |
| VASP | supercell | pbesol | 300 eV | 59 | one point | +1 | −163.47495 | 1.902 1.941 3.452 3.804 |
| VASP | supercell | pbesol | 300 eV | 59 | one point | -1 | −157.56148 | 1.976 3.051 3.832 3.908 |
| VASP | supercell | pbesol | 300 eV | 59 | one point |  | −160.68865 | 1.900 3.004 3.855 3.924; 1.817 1.907 3.287 3.867 |
| VASP | supercell | pbesol | 300 eV | 59 | one point |  | −160.62707 | 1.877 2.159 3.921 3.979; 1.823 1.887 2.416 3.925 |
| VASP | supercell | pbesol | 300 eV | 59 | one point |  | −160.68800 | 1.900 3.001 3.852 3.925; 1.819 1.907 3.283 3.864 |
| VASP | supercell | r2scan+rvv10 | 330 eV | 60 | one point |  | −1486.73172 | 1.993 2.087 4.473 4.474 |
| VASP | supercell | r2scan+rvv10 | 330 eV | 59 | one point | +1 | −1463.43832 | 1.897 1.951 3.717 4.066 |
| VASP | supercell | r2scan+rvv10 | 330 eV | 59 | one point | -1 | −1457.86198 | 1.948 2.417 4.272 4.306 |
| VASP | supercell | r2scan+rvv10 | 330 eV | 59 | one point |  | −1460.16457 | 1.871 3.042 4.281 4.352; 1.794 1.877 3.723 4.291 |
| VASP | supercell | pbesol | 300 eV | 60 | one point |  | −164.05534 | 2.014 2.082 4.053 4.099 |
| VASP | supercell | hse06 | 330 eV | 59 | one point | +1 | −177.31099 | 1.444 1.500 3.910 4.278 |
| VASP | supercell | hse06 | 330 eV | 60 | one point |  | −177.96365 | 1.543 1.647 4.685 4.704 |
| VASP | supercell | hse06 | 330 eV | 59 | one point |  | −173.97140 | 1.417 2.872 4.503 4.576; 1.341 1.426 3.884 4.519 |
| VASP | supercell | hse06 | 330 eV | 59 | one point | -1 | −171.60758 | 1.521 2.159 4.504 4.536 |
